# A pull to the peak of the stress for S3071: SiMo3H22

Its self-consistent runs, the preliminary ones and those for corrections included. Energies and band edges depend on the cutoff and k-points, and different programs and functionals share no zero. A gap that is reported also takes in k-points off these meshes
| Program | Functional | Cutoff (eV) | Cell | Å³/atom | k-points | Energy (eV) | Band edges on its mesh (eV) | Pressure (GPa) | Largest force (eV/Å) |
| --- | --- | --- | --- | --- | --- | --- | --- | --- | --- |
| Our DFT code | r2scan+rvv10 | 500 | Mo3Si1H22 | 8.153 | 50 | −15884.26722 | 4.5964 4.9375 | 0.000 | 0.0004 |
| Our DFT code | r2scan+rvv10 | 500 | Mo3Si1H22 | 8.153 | 50 | −15884.26722 | 4.5964 4.9376 | 0.000 | 0.0005 |
| Our DFT code | r2scan+rvv10 | 500 | Mo3Si1H22 | 8.153 | 100 | −15884.26631 | 4.5958 4.9313 | 0.001 | 0.0050 |
| Our DFT code | r2scan+rvv10 | 500 | Mo3Si1H22 | 8.153 | 85 | −15884.26704 | 4.5967 4.9306 | 0.000 | 0.0025 |
| Our DFT code | r2scan+rvv10 | 500 | Mo3Si1H22 | 8.189 | 74 | −15884.26492 | 4.5870 4.9083 | 0.121 | 0.0012 |
| Our DFT code | r2scan+rvv10 | 500 | Mo3Si1H22 | 8.271 | 74 | −15884.26001 | 4.4200 4.7680 | −0.449 | 0.0015 |
| Our DFT code | r2scan+rvv10 | 500 | Mo3Si1H22 | 8.271 | 74 | −15884.26346 | 4.4960 4.8267 | −0.003 | 0.0007 |
| Our DFT code | r2scan+rvv10 | 500 | Mo3Si1H22 | 8.188 | 74 | −15884.26260 | 4.6017 4.9192 | 0.207 | 0.0018 |
| Our DFT code | r2scan+rvv10 | 500 | Mo3Si1H22 | 8.188 | 74 | −15884.26440 | 4.5875 4.9130 | 0.124 | 0.0013 |
| Our DFT code | r2scan+rvv10 | 500 | Mo3Si1H22 | 8.188 | 74 | −15884.26465 | 4.5870 4.9087 | 0.121 | 0.0003 |
| Our DFT code | r2scan+rvv10 | 500 | Mo3Si1H22 | 8.204 | 74 | −15884.26574 | 4.5473 4.8745 | −0.031 | 0.0010 |
| Our DFT code | r2scan+rvv10 | 500 | Mo3Si1H22 | 8.204 | 74 | −15884.26574 | 4.5484 4.8756 | −0.026 | 0.0006 |
| Our DFT code | r2scan+rvv10 | 500 | Mo3Si1H22 | 8.353 | 74 | −15884.25761 | 4.4104 4.7198 | −0.080 | 0.0005 |
| Our DFT code | r2scan+rvv10 | 500 | Mo3Si1H22 | 8.359 | 74 | −15884.25782 | 4.4030 4.7111 | −0.092 | 0.0008 |
| Our DFT code | r2scan+rvv10 | 500 | Mo3Si1H22 | 8.360 | 74 | −15884.25786 | 4.4014 4.7091 | −0.100 | 0.0012 |
| Our DFT code | r2scan+rvv10 | 500 | Mo3Si1H22 | 8.557 | 74 | −15884.23635 | 4.2182 4.5096 | −0.135 | 0.0005 |
| Our DFT code | r2scan+rvv10 | 500 | Mo3Si1H22 | 8.567 | 74 | −15884.23770 | 4.2037 4.4926 | −0.174 | 0.0009 |
| Our DFT code | r2scan+rvv10 | 500 | Mo3Si1H22 | 8.536 | 74 | −15884.23872 | 4.2288 4.5129 | −0.162 | 0.0019 |
| Our DFT code | r2scan+rvv10 | 500 | Mo3Si1H22 | 8.457 | 74 | −15884.24228 | 4.2897 4.5742 | −0.103 | 0.0008 |
| Our DFT code | r2scan+rvv10 | 500 | Mo3Si1H22 | 8.372 | 74 | −15884.27922 | 4.3306 4.6425 | −0.095 | 0.0005 |
| Our DFT code | r2scan+rvv10 | 500 | Mo3Si1H22 | 8.279 | 74 | −15884.30247 | 4.4153 4.7293 | −0.121 | 0.0021 |
| Our DFT code | r2scan+rvv10 | 500 | Mo3Si1H22 | 8.165 | 74 | −15884.32021 | 4.5266 4.8428 | −0.085 | 0.0014 |
| Our DFT code | r2scan+rvv10 | 500 | Mo3Si1H22 | 8.021 | 74 | −15884.32529 | 4.6776 4.9959 | 0.064 | 0.0009 |
| Our DFT code | r2scan+rvv10 | 500 | Mo3Si1H22 | 8.038 | 74 | −15884.32482 | 4.6583 4.9769 | 0.040 | 0.0019 |
| Our DFT code | r2scan+rvv10 | 500 | Mo3Si1H22 | 8.058 | 74 | −15884.32614 | 4.6406 4.9579 | 0.028 | 0.0008 |
| Our DFT code | r2scan+rvv10 | 500 | Mo3Si1H22 | 8.043 | 74 | −15884.32616 | 4.6554 4.9731 | 0.039 | 0.0017 |
| Our DFT code | r2scan+rvv10 | 500 | Mo3Si1H22 | 8.045 | 74 | −15884.32617 | 4.6528 4.9707 | 0.038 | 0.0017 |
| Our DFT code | r2scan+rvv10 | 500 | Mo3Si1H22 | 8.283 | 74 | −15884.26287 | 4.4733 4.7905 | −0.070 | 0.0016 |
| Our DFT code | r2scan+rvv10 | 500 | Mo3Si1H22 | 8.283 | 74 | −15884.26288 | 4.4733 4.7906 | −0.067 | 0.0009 |
| Our DFT code | r2scan+rvv10 | 500 | Mo3Si1H22 | 8.460 | 74 | −15884.24840 | 4.3082 4.6062 | −0.126 | 0.0007 |
| Our DFT code | r2scan+rvv10 | 500 | Mo3Si1H22 | 8.464 | 74 | −15884.24859 | 4.3024 4.5991 | −0.141 | 0.0022 |
| Our DFT code | r2scan+rvv10 | 500 | Mo3Si1H22 | 8.460 | 74 | −15884.24861 | 4.3063 4.6023 | −0.138 | 0.0009 |
| Our DFT code | r2scan+rvv10 | 500 | Mo3Si1H22 | 8.410 | 74 | −15884.25353 | 4.3534 4.6547 | −0.120 | 0.0010 |
| Our DFT code | r2scan+rvv10 | 500 | Mo3Si1H22 | 8.509 | 74 | −15884.24330 | 4.2604 4.5517 | −0.150 | 0.0009 |
| Our DFT code | r2scan+rvv10 | 500 | Mo3Si1H22 | 8.493 | 74 | −15884.24346 | 4.2744 4.5629 | −0.138 | 0.0006 |
| Our DFT code | r2scan+rvv10 | 500 | Mo3Si1H22 | 8.490 | 74 | −15884.24350 | 4.2770 4.5645 | −0.137 | 0.0007 |
